# The study of a defect for F1-1: Sr2CdSi6Pb3O18

Its self-consistent runs, the preliminary ones and those for corrections included. Energies and band edges depend on the cutoff and k-points, and different programs and functionals share no zero. A gap that is reported also takes in k-points off these meshes
| Program | Functional | Cutoff (eV) | Cell | Å³/atom | k-points | Energy (eV) | Band edges on its mesh (eV) | Pressure (GPa) | Largest force (eV/Å) |
| --- | --- | --- | --- | --- | --- | --- | --- | --- | --- |
| Our DFT code | r2scan+rvv10 | 500 | Sr4Pb6Cd2Si12O36 | 13.838 | 7 | −130441.27099 | 6.2788 10.4935 | −0.186 | 0.0589 |
| Our DFT code | r2scan+rvv10 | 500 | Sr4Pb6Cd2Si12O36 | 13.826 | 7 | −130441.27403 | 6.3005 10.5118 | −0.005 | 0.0033 |
| Our DFT code | r2scan+rvv10 | 500 | Sr4Pb6Cd2Si12O36 | 13.826 | 31 | −130441.27406 | 6.3167 10.4929 | −0.005 | 0.0033 |
| Our DFT code | r2scan (the frozen core as stored) | 500 | Sr4Pb6Cd2Si12O36 | 13.826 | 7 | −130486.01197 | 6.3147 10.5854 | 0.904 | 0.0870 |
| Our DFT code | r2scan (the frozen core as stored) | 500 | Sr4Pb6Cd2Si12O36 | 13.826 | 31 | −130486.01200 | 6.3308 10.5667 | 0.904 | 0.0870 |
| Our DFT code | r2scan (the frozen core as stored) | 500 | Sr4Pb6Cd2Si12O36 | 13.826 | 31 | −130486.01200 | 6.3308 10.5667 |  |  |
| Our DFT code | hse06 (the frozen core as stored) | 500 | Sr4Pb6Cd2Si12O36 | 13.826 | 6 | −130278.84872 | 5.7757 10.8500 |  |  |
| Our DFT code | r2scan (the frozen core as stored) | 500 | Sr4Pb6Cd2Si12O36 | 13.826 | 19 | −130486.01200 | 6.3331 10.5641 | 0.904 | 0.0870 |
| VASP | r2scan | 420 | Sr4Pb6Cd2Si12O36 | 13.826 | 19 | −919.39056 |  | −0.566 | 0.0631 |
| VASP | r2scan+rvv10 | 420 | Sr4Pb6Cd2Si12O36 | 13.826 | 19 | −907.78362 |  | −1.539 | 0.0846 |
| Our DFT code | r2scan | 500 | Sr4Pb6Cd2Si12O36 | 13.826 | 7 | −130486.01241 | 6.3177 10.5882 | 1.052 | 0.0541 |
| Our DFT code | r2scan | 500 | Sr4Pb6Cd2Si12O36 | 13.826 | 31 | −130486.01244 | 6.3338 10.5694 | 1.052 | 0.0541 |
| Our DFT code | r2scan | 500 | Sr4Pb6Cd2Si12O36 | 13.826 | 7 | −130486.01241 | 6.3177 10.5882 |  |  |
| VASP | r2scan+rvv10 | 420 | Bi2 | 36.734 | 85 | −116.42882 |  | −0.655 | 0.0733 |
| VASP | r2scan+rvv10 | 420 | Cd2 | 22.122 | 96 | −39.43935 |  | −1.375 | 0.0000 |
| VASP | r2scan+rvv10 | 420 | Pb1 | 31.126 | 72 | −55.89972 |  | −0.529 | 0.0000 |
| VASP | r2scan+rvv10 | 420 | Si2 | 20.168 | 22 | −17.40455 |  | −0.678 | 0.0000 |
| VASP | r2scan+rvv10 | 420 | Sr1 | 56.701 | 45 | −14.82894 |  | −0.125 | 0.0000 |
| Our DFT code | r2scan+rvv10 (spin) | 500 | Cd12Si12O36 | 12.807 | 8 | −127366.47094 | 6.2522 9.4946 | −1.797 | 0.1611 |
| Our DFT code | r2scan+rvv10 | 500 | Cd12Si12O36 | 12.584 | 5 | −127366.59040 | 6.4996 9.8145 | −0.012 | 0.0307 |
| Our DFT code | r2scan+rvv10 | 500 | Cd12Si12O36 | 12.584 | 22 | −127366.59138 | 6.5043 9.8144 | −0.011 | 0.0307 |
| Our DFT code | r2scan+rvv10 (spin) | 500 | Si12Pb12O36 | 15.133 | 6 | −171181.38545 | 5.7863 9.1698 | −1.712 | 0.1285 |
| Our DFT code | r2scan+rvv10 | 500 | Si12Pb12O36 | 14.596 | 4 | −171181.58195 | 6.1975 9.8285 | 0.002 | 0.0160 |
| Our DFT code | r2scan+rvv10 | 500 | Si12Pb12O36 | 14.596 | 18 | −171181.58176 | 6.2659 9.6603 | 0.003 | 0.0160 |
| Our DFT code | r2scan+rvv10 (spin) | 500 | Sr4Si6Pb2O18 | 14.524 | 13 | −52152.93681 | 4.9827 9.8456 | −1.094 | 0.1277 |
| Our DFT code | r2scan+rvv10 | 500 | Sr4Si6Pb2O18 | 14.223 | 10 | −52152.98796 | 5.2817 10.1713 | −0.014 | 0.0343 |
| Our DFT code | r2scan+rvv10 | 500 | Sr4Si6Pb2O18 | 14.223 | 61 | −52152.98791 | 5.2827 10.0425 | −0.014 | 0.0342 |
| Our DFT code | r2scan+rvv10 (spin) | 500 | Si3O6 | 12.652 | 19 | −5337.09264 | 2.0017 8.5000 | −0.926 | 0.0252 |
| Our DFT code | r2scan+rvv10 | 500 | Si3O6 | 12.435 | 13 | −5337.10294 | 2.1480 8.7228 | −0.182 | 0.0295 |
| Our DFT code | r2scan+rvv10 | 500 | Si3O6 | 12.435 | 55 | −5337.10296 | 2.1682 8.7228 | −0.182 | 0.0295 |
| Our DFT code | r2scan+rvv10 (spin) | 500 | Si6Bi8O24 | 14.395 | 4 | −116753.37494 | 6.6308 11.2359 | −1.391 | 0.0865 |
| Our DFT code | r2scan+rvv10 | 500 | Si6Bi8O24 | 14.156 | 4 | −116753.41450 | 6.8834 11.5319 | 0.080 | 0.0276 |
| Our DFT code | r2scan+rvv10 | 500 | Si6Bi8O24 | 14.156 | 10 | −116753.41464 | 6.9374 11.5288 | 0.081 | 0.0277 |
| Our DFT code | r2scan+rvv10 (spin) | 500 | Sr6Si6O18 | 14.964 | 9 | −35434.12969 | 4.2821 9.4894 | −1.056 | 0.1409 |
| Our DFT code | r2scan+rvv10 | 500 | Sr6Si6O18 | 14.718 | 6 | −35434.16397 | 4.4312 9.7042 | −0.001 | 0.0087 |
| Our DFT code | r2scan+rvv10 | 500 | Sr6Si6O18 | 14.718 | 30 | −35434.16410 | 4.4535 9.7042 | −0.000 | 0.0088 |

Its other runs
| Program | Run | Functional | Cutoff or basis | Atoms | k-mesh | Charge | Energy (eV) | Levels round the gap (eV) |
| --- | --- | --- | --- | --- | --- | --- | --- | --- |
| VASP | supercell | pbesol | 300 eV | 120 | one point |  | −876.31190 | 2.796 2.836 6.809 6.823 |
| VASP | supercell | pbesol | 300 eV | 120 | one point | +1 | −880.46637 | 2.858 2.911 6.220 6.712 |
| VASP | supercell | pbesol | 300 eV | 120 | one point | +1 | −880.48536 | 2.851 2.907 6.313 6.792 |
| VASP | supercell | pbesol | 300 eV | 120 | one point | +1 | −880.89495 | 2.846 2.897 6.669 6.815 |
| VASP | supercell | pbesol | 300 eV | 120 | one point | -1 | −868.84212 | 2.817 5.102 6.677 6.783 |
| VASP | supercell | pbesol | 300 eV | 120 | one point | -1 | −868.84023 | 2.819 5.100 6.680 6.783 |
| VASP | supercell | pbesol | 300 eV | 120 | one point | -1 | −868.73814 | 2.825 5.311 6.706 6.775 |
| VASP | supercell | pbesol | 300 eV | 120 | one point | -1 | −868.84083 | 2.824 5.094 6.672 6.777 |
| VASP | supercell | pbesol | 300 eV | 120 | one point | -1 | −868.83955 | 2.825 5.072 6.657 6.780 |
| VASP | supercell | pbesol | 300 eV | 120 | one point | -3 | −856.43421 | 4.745 5.517 6.667 6.717 |
| VASP | supercell | pbesol | 300 eV | 120 | one point | -3 | −856.39608 | 4.844 5.550 6.652 6.720 |
| VASP | supercell | pbesol | 300 eV | 120 | one point | -3 | −856.42709 | 4.826 5.402 6.557 6.701 |
| VASP | supercell | pbesol | 300 eV | 120 | one point | -3 | −856.43588 | 4.760 5.547 6.665 6.724 |
| VASP | supercell | pbesol | 300 eV | 120 | one point | -3 | −856.42566 | 4.798 5.403 6.557 6.709 |
| VASP | supercell | pbesol | 300 eV | 120 | one point | -2 | −862.41405 | 4.983 5.937 6.728 6.787; 2.832 5.149 6.491 6.754 |
| VASP | supercell | pbesol | 300 eV | 120 | one point | -2 | −862.41290 | 4.968 5.940 6.733 6.789; 2.825 5.135 6.481 6.761 |
| VASP | supercell | pbesol | 300 eV | 120 | one point | -2 | −862.41496 | 4.985 5.947 6.732 6.791; 2.825 5.152 6.494 6.759 |
| VASP | supercell | pbesol | 300 eV | 120 | one point |  | −874.53978 | 2.854 5.919 6.714 6.820; 2.767 2.855 6.507 6.799 |
| VASP | supercell | pbesol | 300 eV | 120 | one point |  | −874.54231 | 2.850 5.891 6.725 6.822; 2.776 2.851 6.479 6.804 |
| VASP | supercell | pbesol | 300 eV | 120 | one point |  | −874.54129 | 2.850 5.908 6.733 6.823; 2.774 2.851 6.497 6.809 |
| VASP | supercell | r2scan+rvv10 | 420 eV | 120 | one point |  | −1815.56431 | 2.802 2.839 7.213 7.258 |
| VASP | supercell | r2scan+rvv10 | 420 eV | 120 | one point | +1 | −1822.32663 | 2.809 2.863 7.122 7.223 |
| VASP | supercell | r2scan+rvv10 | 420 eV | 120 | one point | -1 | −1809.87182 | 2.786 5.144 7.010 7.148 |
| VASP | supercell | r2scan+rvv10 | 420 eV | 120 | one point | -3 | −1797.09280 | 4.923 5.546 6.932 7.015 |
| VASP | supercell | r2scan+rvv10 | 420 eV | 120 | one point | -2 | −1803.28461 | 5.015 5.863 7.100 7.130; 2.793 5.234 6.914 7.128 |
| VASP | supercell | r2scan+rvv10 | 420 eV | 120 | one point |  | −1815.75966 | 2.833 5.902 7.057 7.184; 2.741 2.834 6.886 7.168 |
| VASP | supercell | pbesol | 300 eV | 120 | one point |  | −876.31061 | 2.796 2.838 6.809 6.829 |
| VASP | supercell | r2scan+rvv10 | 420 eV | 120 | one point |  | −1814.75521 | 2.966 3.579 5.980 6.675; 2.842 2.967 4.655 6.415 |
